# A comparison of methods: VBSO3 (part 2 of 2)

The nominal charges in VBSO3 are V +5, B +3, S -2 and O -2.

VASP's OUTCAR for polymorph S52, relaxed in r2SCAN+D3(BJ)
  FREE ENERGIE OF THE ION-ELECTRON SYSTEM (eV)
  ---------------------------------------------------
  free  energy   TOTEN  =      -249.54818465 eV
  energy  without entropy=     -249.54818465  energy(sigma->0) =     -249.54818465
 Edisp (eV)   -1.91461
  in kB      -5.72946    -5.97364    -5.42141    -0.70491    -0.45200    -0.05706
  external pressure =       -5.71 kB  Pullay stress =        0.00 kB
 VOLUME and BASIS-vectors are now :
 -----------------------------------------------------------------------------
  energy-cutoff  :      600.00
  volume of cell :      327.68
      direct lattice vectors                 reciprocal lattice vectors
     5.399849179  0.028193038  0.142422924     0.186170241 -0.065290233 -0.024227083
     2.022183918  5.756779017  0.025138043    -0.000479916  0.173947734 -0.016237840
     1.728307640  0.994379441 10.601201100    -0.002499985  0.000464676  0.094692919
  length of vectors
     5.401800652  6.101668983 10.787089623     0.198769024  0.174704642  0.094727054

VASP's OUTCAR for polymorph S52, relaxed in r2SCAN+D4
  FREE ENERGIE OF THE ION-ELECTRON SYSTEM (eV)
  ---------------------------------------------------
  free  energy   TOTEN  =      -249.28207110 eV
  energy  without entropy=     -249.28207110  energy(sigma->0) =     -249.28207110
  Edisp (eV):   -1.64144
  in kB      -4.87523    -5.71453    -4.84873    -0.35066    -0.22962     0.19220
  external pressure =       -5.15 kB  Pullay stress =        0.00 kB
 VOLUME and BASIS-vectors are now :
 -----------------------------------------------------------------------------
  energy-cutoff  :      600.00
  volume of cell :      329.05
      direct lattice vectors                 reciprocal lattice vectors
     5.406628926  0.027798705  0.133882295     0.185884625 -0.065226932 -0.023871464
     2.024275106  5.760547893  0.022568950    -0.000492083  0.173831072 -0.016221478
     1.713589067  0.996058662 10.621887747    -0.002341915  0.000452796  0.094480576
  length of vectors
     5.408357753  6.105907884 10.805231124     0.198437631  0.174586998  0.094510681

VASP's OUTCAR for polymorph S52, relaxed in r2SCAN+rVV10
  FREE ENERGIE OF THE ION-ELECTRON SYSTEM (eV)
  ---------------------------------------------------
  free  energy   TOTEN  =      -242.70677623 eV
  energy  without entropy=     -242.70677570  energy(sigma->0) =     -242.70677597
  in kB      -5.36083    -6.07158    -5.53150     0.09845    -0.05194    -0.32540
  external pressure =       -5.65 kB  Pullay stress =        0.00 kB
 VOLUME and BASIS-vectors are now :
 -----------------------------------------------------------------------------
  energy-cutoff  :      600.00
  volume of cell :      336.63
      direct lattice vectors                 reciprocal lattice vectors
     5.513452414  0.013664506  0.025725638     0.181620793 -0.063514366 -0.019035873
     2.020115354  5.749206589  0.091287709    -0.000364276  0.174295413 -0.014508609
     1.427092453  0.889372035 10.648409299    -0.000435657 -0.001340771  0.094081110
  length of vectors
     5.513529364  6.094470928 10.780361594     0.193345680  0.174898609  0.094091672

VASP's OUTCAR for polymorph S57, relaxed in r2SCAN+D3(BJ)
  FREE ENERGIE OF THE ION-ELECTRON SYSTEM (eV)
  ---------------------------------------------------
  free  energy   TOTEN  =      -248.25385987 eV
  energy  without entropy=     -248.25385987  energy(sigma->0) =     -248.25385987
 Edisp (eV)   -2.12290
  in kB      -6.96952    -7.12300    -7.04344    -0.12145     0.05479     0.30230
  external pressure =       -7.05 kB  Pullay stress =        0.00 kB
 VOLUME and BASIS-vectors are now :
 -----------------------------------------------------------------------------
  energy-cutoff  :      600.00
  volume of cell :      295.59
      direct lattice vectors                 reciprocal lattice vectors
     4.835904079  0.001678324 -0.013605833     0.206862395  0.059468595  0.034287217
    -1.727362279  6.001909335  0.011700582    -0.000031562  0.166586373  0.009330799
    -1.524346562 -0.570872783 10.186857062     0.000276327 -0.000111913  0.098200782
  length of vectors
     4.835923510  6.245545053 10.316083800     0.217954531  0.166847488  0.098201235

VASP's OUTCAR for polymorph S57, relaxed in r2SCAN+D4
  FREE ENERGIE OF THE ION-ELECTRON SYSTEM (eV)
  ---------------------------------------------------
  free  energy   TOTEN  =      -247.94205616 eV
  energy  without entropy=     -247.94205616  energy(sigma->0) =     -247.94205616
  Edisp (eV):   -1.79924
  in kB      -6.26864    -5.90575    -6.49324     0.35523     0.26314     0.13460
  external pressure =       -6.22 kB  Pullay stress =        0.00 kB
 VOLUME and BASIS-vectors are now :
 -----------------------------------------------------------------------------
  energy-cutoff  :      600.00
  volume of cell :      297.45
      direct lattice vectors                 reciprocal lattice vectors
     4.843021481 -0.001224550 -0.015072562     0.206599212  0.059300946  0.032629024
    -1.725603924  6.004667711  0.013053808     0.000070597  0.166537497  0.009153508
    -1.454866247 -0.561822958 10.232940371     0.000304219 -0.000125099  0.097760006
  length of vectors
     4.843045090  6.247712671 10.351103780     0.217403978  0.166788878  0.097760560

VASP's OUTCAR for polymorph S57, relaxed in r2SCAN+rVV10
  FREE ENERGIE OF THE ION-ELECTRON SYSTEM (eV)
  ---------------------------------------------------
  free  energy   TOTEN  =      -241.80099663 eV
  energy  without entropy=     -241.80099480  energy(sigma->0) =     -241.80099572
  in kB      -6.03573    -6.78469    -6.19723    -0.20935    -0.08725     0.16646
  external pressure =       -6.34 kB  Pullay stress =        0.00 kB
 VOLUME and BASIS-vectors are now :
 -----------------------------------------------------------------------------
  energy-cutoff  :      600.00
  volume of cell :      294.15
      direct lattice vectors                 reciprocal lattice vectors
     4.835666668 -0.009417445  0.098183472     0.207325135 -0.061065898 -0.031882435
     1.749378315  5.994480088 -0.105644867     0.000205216  0.166864194  0.005897933
     1.458928243 -0.361603489 10.179716171    -0.001997523  0.002320694  0.098603281
  length of vectors
     4.836672493  6.245420471 10.290085035     0.218470238  0.166968521  0.098650812

VASP's OUTCAR for polymorph S53, relaxed in r2SCAN+D3(BJ)
  FREE ENERGIE OF THE ION-ELECTRON SYSTEM (eV)
  ---------------------------------------------------
  free  energy   TOTEN  =      -500.29997334 eV
  energy  without entropy=     -500.29997334  energy(sigma->0) =     -500.29997334
 Edisp (eV)   -3.82810
  in kB      -5.92251    -5.40043    -5.40822     0.01865     0.09514    -0.16927
  external pressure =       -5.58 kB  Pullay stress =        0.00 kB
 VOLUME and BASIS-vectors are now :
 -----------------------------------------------------------------------------
  energy-cutoff  :      600.00
  volume of cell :      656.15
      direct lattice vectors                 reciprocal lattice vectors
     6.166081302  0.005335984  0.014369561     0.162102801  0.046881003  0.014669405
    -2.866807982  9.916680389 -0.012701197    -0.000120040  0.100823515  0.014070328
    -0.537640069 -1.497721111 10.727608416    -0.000217278  0.000056576  0.093214431
  length of vectors
     6.166100355 10.322756379 10.844989981     0.169382225  0.101800638  0.093214702

VASP's OUTCAR for polymorph S53, relaxed in r2SCAN+D4
  FREE ENERGIE OF THE ION-ELECTRON SYSTEM (eV)
  ---------------------------------------------------
  free  energy   TOTEN  =      -499.77709510 eV
  energy  without entropy=     -499.77709510  energy(sigma->0) =     -499.77709510
  Edisp (eV):   -3.27647
  in kB      -6.05174    -5.41370    -5.19239     0.00775     0.10703    -0.04510
  external pressure =       -5.55 kB  Pullay stress =        0.00 kB
 VOLUME and BASIS-vectors are now :
 -----------------------------------------------------------------------------
  energy-cutoff  :      600.00
  volume of cell :      661.76
      direct lattice vectors                 reciprocal lattice vectors
     6.165463759  0.010565547  0.023947504     0.162057910  0.046597846  0.014427349
    -2.858122881  9.950622697 -0.034390868    -0.000227244  0.100479941  0.014174374
    -0.522233782 -1.522268666 10.782754110    -0.000360640  0.000216984  0.092753851
  length of vectors
     6.165519319 10.353016044 10.902193183     0.169240284  0.101475036  0.092754806

VASP's OUTCAR for polymorph S53, relaxed in r2SCAN+rVV10
  FREE ENERGIE OF THE ION-ELECTRON SYSTEM (eV)
  ---------------------------------------------------
  free  energy   TOTEN  =      -487.25634346 eV
  energy  without entropy=     -487.25634344  energy(sigma->0) =     -487.25634345
  in kB      -5.70140    -5.36487    -5.71676    -0.08050     0.23170    -0.10061
  external pressure =       -5.59 kB  Pullay stress =        0.00 kB
 VOLUME and BASIS-vectors are now :
 -----------------------------------------------------------------------------
  energy-cutoff  :      600.00
  volume of cell :      653.25
      direct lattice vectors                 reciprocal lattice vectors
     6.167131219 -0.004781506 -0.027689622     0.162251919  0.046872940  0.014617455
    -2.867918803  9.904730528  0.072618169     0.000144044  0.100896092  0.014658934
    -0.514589895 -1.552343194 10.689691389     0.000419304 -0.000564001  0.093486352
  length of vectors
     6.167195234 10.311833906 10.814068343     0.169518222  0.101955512  0.093488993

VASP's OUTCAR for polymorph S65, relaxed in r2SCAN+D3(BJ)
  FREE ENERGIE OF THE ION-ELECTRON SYSTEM (eV)
  ---------------------------------------------------
  free  energy   TOTEN  =      -249.54888932 eV
  energy  without entropy=     -249.54888932  energy(sigma->0) =     -249.54888932
 Edisp (eV)   -1.91433
  in kB      -4.99826    -5.50086    -5.54362    -0.30528    -0.17549    -0.08192
  external pressure =       -5.35 kB  Pullay stress =        0.00 kB
 VOLUME and BASIS-vectors are now :
 -----------------------------------------------------------------------------
  energy-cutoff  :      600.00
  volume of cell :      327.74
      direct lattice vectors                 reciprocal lattice vectors
     5.397920042 -0.000719281  0.000348368     0.185249660 -0.065994110 -0.029619109
     2.050694688  5.747020327  0.020966181     0.000024120  0.174047039 -0.014372236
     2.000385252  0.872353910 10.567517822    -0.000006155 -0.000343137  0.094659093
  length of vectors
     5.397920101  6.101969429 10.790503946     0.198871694  0.174639438  0.094659715

VASP's OUTCAR for polymorph S65, relaxed in r2SCAN+D4
  FREE ENERGIE OF THE ION-ELECTRON SYSTEM (eV)
  ---------------------------------------------------
  free  energy   TOTEN  =      -249.28254769 eV
  energy  without entropy=     -249.28254769  energy(sigma->0) =     -249.28254769
  Edisp (eV):   -1.64300
  in kB      -4.66161    -5.01244    -5.22937    -0.22604    -0.22913    -0.19077
  external pressure =       -4.97 kB  Pullay stress =        0.00 kB
 VOLUME and BASIS-vectors are now :
 -----------------------------------------------------------------------------
  energy-cutoff  :      600.00
  volume of cell :      328.70
      direct lattice vectors                 reciprocal lattice vectors
     5.401823673 -0.000930496 -0.000817691     0.185106835 -0.065959645 -0.029521864
     2.051953132  5.749194907  0.020855641     0.000027796  0.173979554 -0.014355952
     1.999520154  0.873212867 10.586324659     0.000014243 -0.000347844  0.094487492
  length of vectors
     5.401823815  6.104440080 10.808832099     0.198712747  0.174570843  0.094488133

VASP's OUTCAR for polymorph S65, relaxed in r2SCAN+rVV10
  FREE ENERGIE OF THE ION-ELECTRON SYSTEM (eV)
  ---------------------------------------------------
  free  energy   TOTEN  =      -243.03467606 eV
  energy  without entropy=     -243.03467600  energy(sigma->0) =     -243.03467603
  in kB      -5.97580    -6.00592    -6.86146    -0.27070     0.37026     0.28110
  external pressure =       -6.28 kB  Pullay stress =        0.00 kB
 VOLUME and BASIS-vectors are now :
 -----------------------------------------------------------------------------
  energy-cutoff  :      600.00
  volume of cell :      327.05
      direct lattice vectors                 reciprocal lattice vectors
     5.394901006  0.012639866  0.026686754     0.185662206 -0.065088079 -0.030221733
     2.036311908  5.753873728  0.117715712    -0.000355975  0.174137067 -0.010515338
     1.944986228  0.642009144 10.566015261    -0.000464964 -0.001775663  0.094836541
  length of vectors
     5.394981818  6.104710153 10.762705314     0.199048401  0.174454628  0.094854302

VASP's OUTCAR for VBO3, relaxed in r2SCAN+D3(BJ)
  FREE ENERGIE OF THE ION-ELECTRON SYSTEM (eV)
  ---------------------------------------------------
  free  energy   TOTEN  =      -110.38652847 eV
  energy  without entropy=     -110.38652847  energy(sigma->0) =     -110.38652847
 Edisp (eV)   -0.93045
  in kB      -9.54862    -9.54862   -10.06760    -0.00000    -0.00000    -0.00000
  external pressure =       -9.72 kB  Pullay stress =        0.00 kB
 VOLUME and BASIS-vectors are now :
 -----------------------------------------------------------------------------
  energy-cutoff  :      600.00
  volume of cell :       88.73
      direct lattice vectors                 reciprocal lattice vectors
    -4.610372787 -0.000000000 -0.000000000    -0.216902200 -0.125228544  0.138302270
     2.305186393 -3.992699954 -0.000000000     0.000000000 -0.250457087  0.069151135
     2.305186393  1.330899985  4.820359543    -0.000000000 -0.000000000  0.207453405
  length of vectors
     4.610372787  4.610372787  5.506454866     0.286105348  0.259828081  0.207453405

VASP's OUTCAR for VBO3, relaxed in r2SCAN+D4
  FREE ENERGIE OF THE ION-ELECTRON SYSTEM (eV)
  ---------------------------------------------------
  free  energy   TOTEN  =      -110.24255122 eV
  energy  without entropy=     -110.24255122  energy(sigma->0) =     -110.24255122
  Edisp (eV):   -0.78535
  in kB      -9.30988    -9.30988   -10.17294    -0.00000    -0.00000    -0.00000
  external pressure =       -9.60 kB  Pullay stress =        0.00 kB
 VOLUME and BASIS-vectors are now :
 -----------------------------------------------------------------------------
  energy-cutoff  :      600.00
  volume of cell :       88.85
      direct lattice vectors                 reciprocal lattice vectors
    -4.610865283 -0.000000000 -0.000000000    -0.216879032 -0.125215168  0.138147330
     2.305432641 -3.993126468 -0.000000000     0.000000000 -0.250430335  0.069073665
     2.305432641  1.331042156  4.825765834    -0.000000000 -0.000000000  0.207220995
  length of vectors
     4.610865283  4.610865283  5.511325500     0.286007059  0.259781685  0.207220995

VASP's OUTCAR for VBO3, relaxed in r2SCAN+rVV10
  FREE ENERGIE OF THE ION-ELECTRON SYSTEM (eV)
  ---------------------------------------------------
  free  energy   TOTEN  =      -107.76350409 eV
  energy  without entropy=     -107.76350409  energy(sigma->0) =     -107.76350409
  in kB      -9.86162    -9.86162    -7.95252     0.00000     0.00000     0.00000
  external pressure =       -9.23 kB  Pullay stress =        0.00 kB
 VOLUME and BASIS-vectors are now :
 -----------------------------------------------------------------------------
  energy-cutoff  :      600.00
  volume of cell :       88.74
      direct lattice vectors                 reciprocal lattice vectors
    -2.307386949  3.996511429 -0.000000000    -0.216695340  0.125109113  0.069273797
     2.307386949  3.996511429 -0.000000000     0.216695340  0.125109113 -0.138547594
    -2.307386949 -1.332170476 -4.811824214    -0.000000000 -0.000000000 -0.207821391
  length of vectors
     4.614773899  4.614773899  5.500214993     0.259630544  0.286015028  0.207821391

VASP's OUTCAR for S (Fddd), relaxed in r2SCAN+D3(BJ)
  FREE ENERGIE OF THE ION-ELECTRON SYSTEM (eV)
  ---------------------------------------------------
  free  energy   TOTEN  =      -259.44415744 eV
  energy  without entropy=     -259.44415744  energy(sigma->0) =     -259.44415744
 Edisp (eV)   -3.59813
  in kB      -0.49458    -0.27436    -0.81138     0.00000    -0.00000    -0.00000
  external pressure =       -0.53 kB  Pullay stress =        0.00 kB
 VOLUME and BASIS-vectors are now :
 -----------------------------------------------------------------------------
  energy-cutoff  :      600.00
  volume of cell :      813.25
      direct lattice vectors                 reciprocal lattice vectors
     5.206925323  6.342955166  0.000000000     0.096025959  0.078827611 -0.040611678
    -5.206925323  6.342955166  0.000000000    -0.096025959  0.078827611  0.040611678
     5.206925323  0.000000000 12.311729592    -0.000000000 -0.000000000  0.081223356
  length of vectors
     8.206409176  8.206409176 13.367526206     0.130706103  0.130706103  0.081223356

VASP's OUTCAR for S (Fddd), relaxed in r2SCAN+D4
  FREE ENERGIE OF THE ION-ELECTRON SYSTEM (eV)
  ---------------------------------------------------
  free  energy   TOTEN  =      -259.07160606 eV
  energy  without entropy=     -259.07160606  energy(sigma->0) =     -259.07160606
  Edisp (eV):   -3.18802
  in kB      -0.38780    -0.26273    -0.76570     0.00000    -0.00000     0.00000
  external pressure =       -0.47 kB  Pullay stress =        0.00 kB
 VOLUME and BASIS-vectors are now :
 -----------------------------------------------------------------------------
  energy-cutoff  :      600.00
  volume of cell :      822.80
      direct lattice vectors                 reciprocal lattice vectors
     5.232354580  6.370782699  0.000000000     0.095559273  0.078483292 -0.040513303
    -5.232354580  6.370782699  0.000000000    -0.095559273  0.078483292  0.040513303
     5.232354580  0.000000000 12.341625130    -0.000000000 -0.000000000  0.081026606
  length of vectors
     8.244052805  8.244052805 13.404970917     0.130125054  0.130125054  0.081026606

VASP's OUTCAR for S (Fddd), relaxed in r2SCAN+rVV10
  FREE ENERGIE OF THE ION-ELECTRON SYSTEM (eV)
  ---------------------------------------------------
  free  energy   TOTEN  =      -250.41131218 eV
  energy  without entropy=     -250.41131218  energy(sigma->0) =     -250.41131218
  in kB       0.04283     0.17254     0.43367     0.00000     0.00000     0.00000
  external pressure =        0.22 kB  Pullay stress =        0.00 kB
 VOLUME and BASIS-vectors are now :
 -----------------------------------------------------------------------------
  energy-cutoff  :      600.00
  volume of cell :      801.65
      direct lattice vectors                 reciprocal lattice vectors
     5.172038510  6.359572121  0.000000000     0.096673681  0.078621642 -0.041030372
    -5.172038510  6.359572121  0.000000000    -0.096673681  0.078621642  0.041030372
     5.172038510  0.000000000 12.186094641    -0.000000000 -0.000000000  0.082060745
  length of vectors
     8.197203177  8.197203177 13.238235719     0.131189384  0.131189384  0.082060745

VASP's OUTCAR for S (P2/c), relaxed in r2SCAN+D3(BJ)
  FREE ENERGIE OF THE ION-ELECTRON SYSTEM (eV)
  ---------------------------------------------------
  free  energy   TOTEN  =      -259.33507684 eV
  energy  without entropy=     -259.33507684  energy(sigma->0) =     -259.33507684
 Edisp (eV)   -3.56148
  in kB      -0.13731    -0.00748    -0.25913     0.00000     0.00000     0.14049
  external pressure =       -0.13 kB  Pullay stress =        0.00 kB
 VOLUME and BASIS-vectors are now :
 -----------------------------------------------------------------------------
  energy-cutoff  :      600.00
  volume of cell :      821.12
      direct lattice vectors                 reciprocal lattice vectors
    -8.151905865  0.000000000  0.009532658    -0.122609514  0.000000000  0.052323669
    -3.280274023  0.000000000 -7.686632324    -0.000152055  0.000000000 -0.130031095
     0.000000000-13.097633152  0.000000000     0.000000000 -0.076349672  0.000000000
  length of vectors
     8.151911439  8.357303043 13.097633152     0.133307386  0.130031184  0.076349672

VASP's OUTCAR for S (P2/c), relaxed in r2SCAN+D4
  FREE ENERGIE OF THE ION-ELECTRON SYSTEM (eV)
  ---------------------------------------------------
  free  energy   TOTEN  =      -258.97143514 eV
  energy  without entropy=     -258.97143514  energy(sigma->0) =     -258.97143514
  Edisp (eV):   -3.15433
  in kB      -0.08018    -0.04483    -0.15461     0.00000     0.00000     0.11714
  external pressure =       -0.09 kB  Pullay stress =        0.00 kB
 VOLUME and BASIS-vectors are now :
 -----------------------------------------------------------------------------
  energy-cutoff  :      600.00
  volume of cell :      831.46
      direct lattice vectors                 reciprocal lattice vectors
    -8.184402157  0.000000000  0.013705112    -0.122096593  0.000000000  0.051979098
    -3.289457862  0.000000000 -7.726790456    -0.000216564  0.000000000 -0.129327646
     0.000000000-13.138420845  0.000000000     0.000000000 -0.076112648  0.000000000
  length of vectors
     8.184413632  8.397846377 13.138420845     0.132700432  0.129327827  0.076112648

VASP's OUTCAR for S (P2/c), relaxed in r2SCAN+rVV10
  FREE ENERGIE OF THE ION-ELECTRON SYSTEM (eV)
  ---------------------------------------------------
  free  energy   TOTEN  =      -250.28959045 eV
  energy  without entropy=     -250.28959045  energy(sigma->0) =     -250.28959045
  in kB      -0.26806    -0.31860     0.12719     0.00000     0.00000    -0.25094
  external pressure =       -0.15 kB  Pullay stress =        0.00 kB
 VOLUME and BASIS-vectors are now :
 -----------------------------------------------------------------------------
  energy-cutoff  :      600.00
  volume of cell :      814.40
      direct lattice vectors                 reciprocal lattice vectors
    -8.130011920 -0.000000000  0.004744420    -0.122970245  0.000000000  0.052787498
    -3.284880529 -0.000000000 -7.652239206    -0.000076242 -0.000000000 -0.130647975
     0.000000000-13.087284778  0.000000000     0.000000000 -0.076410044  0.000000000
  length of vectors
     8.130013304  8.327496920 13.087284778     0.133821527  0.130647997  0.076410044

VASP's OUTCAR for S8 gas, relaxed in r2SCAN+D3(BJ)
  FREE ENERGIE OF THE ION-ELECTRON SYSTEM (eV)
  ---------------------------------------------------
  free  energy   TOTEN  =       -63.84154648 eV
  energy  without entropy=      -63.84154648  energy(sigma->0) =      -63.84154648
 Edisp (eV)   -0.18893
  in kB      -0.01851    -0.01968    -0.01920    -0.00172    -0.00007    -0.00108
  external pressure =       -0.02 kB  Pullay stress =        0.00 kB
 VOLUME and BASIS-vectors are now :
 -----------------------------------------------------------------------------
  energy-cutoff  :      600.00
  volume of cell :     3505.40
      direct lattice vectors                 reciprocal lattice vectors
    14.259930000  0.000000000  0.000000000     0.070126571 -0.000000000 -0.000000000
     0.000000000 15.439530000 -0.000000000     0.000000000  0.064768811 -0.000000000
     0.000000000  0.000000000 15.921580000     0.000000000  0.000000000  0.062807837
  length of vectors
    14.259930000 15.439530000 15.921580000     0.070126571  0.064768811  0.062807837

VASP's OUTCAR for S8 gas, relaxed in r2SCAN+D4
  FREE ENERGIE OF THE ION-ELECTRON SYSTEM (eV)
  ---------------------------------------------------
  free  energy   TOTEN  =       -63.82436654 eV
  energy  without entropy=      -63.82436654  energy(sigma->0) =      -63.82436654
  Edisp (eV):   -0.17174
  in kB      -0.01836    -0.02013    -0.01969    -0.00193     0.00001    -0.00125
  external pressure =       -0.02 kB  Pullay stress =        0.00 kB
 VOLUME and BASIS-vectors are now :
 -----------------------------------------------------------------------------
  energy-cutoff  :      600.00
  volume of cell :     3505.40
      direct lattice vectors                 reciprocal lattice vectors
    14.259930000  0.000000000  0.000000000     0.070126571 -0.000000000 -0.000000000
     0.000000000 15.439530000 -0.000000000     0.000000000  0.064768811 -0.000000000
     0.000000000  0.000000000 15.921580000     0.000000000  0.000000000  0.062807837
  length of vectors
    14.259930000 15.439530000 15.921580000     0.070126571  0.064768811  0.062807837

VASP's OUTCAR for S8 gas, relaxed in r2SCAN+rVV10
  FREE ENERGIE OF THE ION-ELECTRON SYSTEM (eV)
  ---------------------------------------------------
  free  energy   TOTEN  =       -61.58554130 eV
  energy  without entropy=      -61.58554130  energy(sigma->0) =      -61.58554130
  in kB      -0.01857    -0.02149    -0.01438    -0.00190    -0.00030     0.00097
  external pressure =       -0.02 kB  Pullay stress =        0.00 kB
 VOLUME and BASIS-vectors are now :
 -----------------------------------------------------------------------------
  energy-cutoff  :      600.00
  volume of cell :     3505.40
      direct lattice vectors                 reciprocal lattice vectors
    14.259930000  0.000000000 -0.000000000     0.070126571 -0.000000000 -0.000000000
     0.000000000 15.439530000  0.000000000    -0.000000000  0.064768811 -0.000000000
     0.000000000  0.000000000 15.921580000     0.000000000 -0.000000000  0.062807837
  length of vectors
    14.259930000 15.439530000 15.921580000     0.070126571  0.064768811  0.062807837
